# The study of self-trapping for F1-1: Mg2SbP3O12

Its other runs
| Program | Run | Functional | Cutoff or basis | Atoms | k-mesh | Energy (eV) | Levels round the gap (eV) |
| --- | --- | --- | --- | --- | --- | --- | --- |
| VASP | supercell | pbesol | 300 eV | 108 | one point | −765.63297 | 3.363 3.400 5.973 6.083 |
| VASP | supercell | r2scan+rvv10 | 420 eV | 108 | one point | −1043.46599 | 2.649 2.683 6.015 6.125 |
| VASP | neutral supercell distorted for a carrier | pbesol | 300 eV | 108 | one point | −764.86011 | 3.808 4.649 5.908 6.081 |
| VASP | neutral supercell distorted for a carrier | pbesol | 300 eV | 108 | one point | −764.52372 | 4.367 4.992 5.857 5.968 |
| VASP | neutral supercell distorted for a carrier | pbesol | 300 eV | 108 | one point | −764.87009 | 3.703 4.644 5.922 6.094 |
| VASP | neutral supercell distorted for a carrier | pbesol | 300 eV | 108 | one point | −764.81517 | 3.813 4.696 5.908 6.085 |
| VASP | neutral supercell distorted for a carrier | pbesol | 300 eV | 108 | one point | −764.93874 | 3.743 4.541 5.898 6.090 |
| VASP | neutral supercell distorted for a carrier | r2scan+rvv10 | 420 eV | 108 | one point | −1042.30482 | 3.826 4.385 5.896 6.005 |
| VASP | neutral supercell distorted for a carrier | r2scan+rvv10 | 420 eV | 108 | one point | −1042.55198 | 3.281 4.142 5.929 6.120 |
| VASP | supercell | pbesol | 300 eV | 108 | one point | −765.63206 | 3.364 3.400 5.972 6.083 |
| VASP | supercell | pbesol | 300 eV | 108 | one point | −765.63207 | 3.365 3.401 5.974 6.084 |
| VASP | neutral supercell distorted for a carrier | r2scan+rvv10 | 420 eV | 108 | one point | −1042.52288 | 3.238 4.168 5.933 6.120 |
| VASP | supercell | pbesol | 300 eV | 108 | one point | −765.63206 | 3.366 3.401 5.973 6.083 |
| VASP | neutral supercell distorted for a carrier | pbesol | 300 eV | 108 | one point | −765.07222 | 3.852 3.909 5.876 6.069 |
| VASP | neutral supercell distorted for a carrier | pbesol | 300 eV | 108 | one point | −765.02605 | 3.946 4.041 5.861 5.967 |
| VASP | neutral supercell distorted for a carrier | pbesol | 300 eV | 108 | one point | −765.48350 | 3.477 3.769 5.919 6.064 |
| VASP | neutral supercell distorted for a carrier | pbesol | 300 eV | 108 | one point | −765.16740 | 3.807 3.910 5.876 5.983 |
